# The insertion of one atom for Ti2XeO4: TiXeO3

Its self-consistent runs, the preliminary ones and those for corrections included. Energies and band edges depend on the program, functional, cutoff and k-points. VASP's pressures are less well converged than its energies
| Program | Functional | Cutoff (eV) | Cell | Å³/atom | k-points | Energy (eV) | Pressure (GPa) | Largest force (eV/Å) |
| --- | --- | --- | --- | --- | --- | --- | --- | --- |
| VASP | r2scan+rvv10 | 600 | Ti4Xe2O8Li1 | 19.939 | 7 | −197.06401 | 0.461 | 0.7805 |
| VASP | r2scan+rvv10 (spin) | 600 | Ti4Xe2O8Li1 | 19.939 | 7 | −197.14597 | 0.584 | 0.9703 |
| VASP | r2scan+rvv10 (spin) | 600 | Ti4Xe2O8Li1 | 18.901 | 7 | −197.29736 | 0.001 | 0.0292 |
| VASP | r2scan+rvv10 | 600 | Ti4Xe2O8Li1 | 19.848 | 7 | −197.07426 | 0.462 | 0.7854 |
| VASP | r2scan+rvv10 (spin) | 600 | Ti4Xe2O8Li1 | 19.848 | 7 | −197.15536 | 0.594 | 0.9615 |
| VASP | r2scan+rvv10 (spin) | 600 | Ti4Xe2O8Li1 | 18.875 | 7 | −197.29582 | −0.051 | 0.0369 |
| VASP | r2scan+rvv10 (spin) | 600 | Ti4Xe2O8Li1 | 18.858 | 7 | −197.29663 | 0.019 | 0.0195 |
| VASP | r2scan+rvv10 (spin) | 600 | Ti4Xe2O8Li1 | 18.886 | 7 | −197.29692 | 0.010 | 0.0178 |
| VASP | r2scan+rvv10 (spin) | 600 | Ti4Xe2O8Li1 | 18.876 | 7 | −197.29676 | 0.031 | 0.0161 |
| VASP | r2scan+rvv10 (spin) | 600 | Ti4Xe2O8Li1 | 18.890 | 7 | −197.29701 | −0.002 | 0.0071 |
| VASP | r2scan+rvv10 (spin) | 600 | Ti4Xe2O8Li1 | 18.890 | 21 | −197.28756 | 0.053 | 0.0542 |
| VASP | r2scan+rvv10 | 600 | Ti4Xe2O8 | 20.295 | 7 | −192.04553 | 0.007 | 0.0018 |
| VASP | r2scan+rvv10 | 600 | Ti4Xe2O8 | 20.295 | 21 | −192.04576 | 0.091 | 0.0023 |
| VASP | r2scan+rvv10 (spin) | 600 | Ti4Xe2O8 | 20.404 | 7 | −192.04537 | −0.016 | 0.0089 |
| VASP | r2scan+rvv10 (spin) | 600 | Ti4Xe2O8 | 20.307 | 7 | −192.04545 | −0.007 | 0.0174 |
| VASP | r2scan+rvv10 | 600 | Ti4Xe2O8 | 20.404 | 21 | −192.04581 | 0.039 | 0.0079 |
